# Phonons of MgBr2 in DFT: Ba5Mg4Br18

Calculated with VASP (r²SCAN+rVV10) and phonopy.

## The displacements

| Run | Atom | Displacement (Å) | Energy above the undisplaced cell (meV) | Restoring force over displacement (eV/Å²) | Electronic steps |
| --- | --- | --- | --- | --- | --- |
| 1 | Mg 1 | 0.0151 −0.0044 0.0124 | 0.96 | 4.784 | 11 |
| 2 | Br 14 | 0.0151 −0.0044 0.0124 | 0.81 | 4.329 | 11 |
| 3 | Br 14 | −0.0151 0.0044 −0.0124 | 0.94 | 4.465 | 11 |
| 4 | Mg 1 | −0.0151 0.0044 −0.0124 | 0.96 | 4.784 | 11 |

## The run that the report quotes

```
DAV:   5    -0.458786880942E+03    0.61629E-03   -0.10846E-03   336   0.831E-02    0.112E-01
DAV:   6    -0.458786464297E+03    0.41665E-03   -0.15345E-03   328   0.743E-02    0.498E-02
DAV:   7    -0.458786464160E+03    0.13681E-06   -0.12440E-04   320   0.246E-02    0.249E-02
DAV:   8    -0.458786472143E+03   -0.79831E-05   -0.14511E-05   336   0.829E-03    0.110E-02
DAV:   9    -0.458786475755E+03   -0.36111E-05   -0.28685E-06   224   0.375E-03    0.497E-03
DAV:  10    -0.458786479526E+03   -0.37713E-05   -0.52237E-06   296   0.446E-03    0.146E-03
DAV:  11    -0.458786478693E+03    0.83325E-06   -0.40460E-07   192   0.161E-03
   1 F= -.45878648E+03 E0= -.45878648E+03  d E =-.249929E-13
```

```
  FREE ENERGIE OF THE ION-ELECTRON SYSTEM (eV)
  ---------------------------------------------------
  free  energy   TOTEN  =      -458.78647869 eV

  energy  without entropy=     -458.78647869  energy(sigma->0) =     -458.78647869
 POSITION                                       TOTAL-FORCE (eV/Angst)
 -----------------------------------------------------------------------------------
      7.63137     -2.20299      6.27869         0.077756     -0.022410      0.051920
     11.46967     -4.41468     -6.29109        -0.012228      0.002805      0.003964
      7.64645     -4.41468     -6.29109        -0.002931      0.000464     -0.000257
      3.82323     -4.41468     -6.29109         0.007358     -0.007621      0.011086
      7.64645      2.20734     -6.29109        -0.003881      0.007332      0.002395
     11.46967     -0.00000     -0.00000         0.007395     -0.007610      0.011184
      7.64645     -0.00000      0.00000        -0.002963      0.000420     -0.000273
      3.82323     -0.00000     -0.00000        -0.012161      0.002777      0.003944
      9.55806     -1.10367     -6.29109        -0.003210      0.001434     -0.000676
      5.73484     -1.10367     -6.29109         0.001433     -0.000531      0.002030
      9.55806     -3.31101     -0.00000         0.001412     -0.000494      0.002017
      5.73484     -3.31101     -0.00000        -0.003152      0.001424     -0.000703
      7.64645     -6.62202     -0.00000        -0.003842      0.007328      0.002501
      5.73484      3.31101     -4.79359        -0.005902      0.012389     -0.012706
      9.55806      1.10367      1.49750         0.000930      0.001369      0.003049
      7.64645     -6.62202     -4.79359         0.002625      0.000139      0.004772
      3.82323     -6.62202     -4.79359        -0.018423     -0.005780     -0.018344
      7.64645     -0.00000     -4.79359         0.000625     -0.000891      0.004683
      3.82323     -0.00000     -4.79359        -0.001426     -0.001085      0.003580
      7.64645     -2.20734      1.49750         0.000403      0.000054      0.005006
      3.82323     -2.20734      1.49750         0.002777     -0.001593      0.005267
      9.55806     -3.31101     -4.79359         0.001354     -0.000102      0.004868
      5.73484     -3.31101     -4.79359         0.000847      0.001924      0.004244
      9.55806     -5.51835      1.49750        -0.001816     -0.000651      0.002596
     11.46968     -0.00000     -4.79359         0.000943     -0.000790      0.005536
     13.38129     -3.31101     -4.79359        -0.007570      0.002584      0.006679
      7.64645     -2.20734     -7.78859         0.000414      0.000048     -0.004344
     11.46967     -4.41468     -1.49750        -0.001479     -0.001181     -0.006253
      7.64645     -4.41468     -1.49750         0.000810     -0.000801     -0.004871
      3.82322     -4.41468     -1.49750         0.000921     -0.000712     -0.004293
      7.64645      2.20734     -1.49750         0.002740      0.000125     -0.005056
      5.73484     -5.51835     -7.78859         0.000930      0.001603     -0.006667
      9.55806     -7.72569     -1.49750        -0.005674      0.013226     -0.022808
     11.46967     -2.20734     -7.78859         0.002578     -0.001723     -0.004499
      9.55806     -1.10367     -1.49750         0.000699      0.002039     -0.005313
      5.73484     -1.10367     -1.49750         0.001362     -0.000299     -0.004683
      1.91161     -1.10367     -1.49750        -0.007685      0.002569     -0.002939
     11.46967      2.20734     -1.49750        -0.020345     -0.007000     -0.029500
      5.73484      1.10367     -7.78859        -0.001623     -0.000778     -0.007136
 -----------------------------------------------------------------------------------
    total drift:                               -0.000005      0.000005     -0.000008
```

## Frequencies at the wave vectors that the supercell holds, in THz

(−0.231, −0.077, −0.154): 1.57 1.97 2.84 3.02 3.88 4.37 6.28 7.19 8.87

(0.462, 0.154, 0.308): 2.52 3.00 3.14 3.40 3.91 4.38 6.02 6.75 8.67

Further known sources of error: the phonons' missing dipole–dipole term.
